# A search for the first reaction for S1: EuAs3W3O18

Its self-consistent runs, the preliminary ones and those for corrections included. Energies and band edges depend on the cutoff and k-points, and different programs and functionals share no zero
| Program | Functional | Cutoff (eV) | Cell | Å³/atom | k-points | Energy (eV) | Pressure (GPa) | Largest force (eV/Å) |
| --- | --- | --- | --- | --- | --- | --- | --- | --- |
| VASP | r2scan+rvv10 (spin) | 500 | As8O20 | 12.287 | 9 | −264.60249 |  | 0.0824 |
| VASP | r2scan+rvv10 | 600 | As8O20 | 12.138 | 6 | −264.63258 | −0.054 | 0.0322 |
| VASP | r2scan+rvv10 | 600 | As8O20 | 12.138 | 18 | −264.64078 | −0.042 | 0.0330 |
| VASP | r2scan+rvv10 (spin) | 500 | W8O24 | 13.453 | 10 | −637.95511 |  | 0.4422 |
| VASP | r2scan+rvv10 | 600 | W8O24 | 12.775 | 6 | −638.16603 | −0.126 | 0.0266 |
| VASP | r2scan+rvv10 | 600 | W8O24 | 12.775 | 26 | −638.22359 | −0.136 | 0.0667 |
| VASP | r2scan+rvv10 (spin) | 500 | Eu2As2O8 | 12.292 | 8 | −181.08066 |  | 0.1109 |
| VASP | r2scan+rvv10 (spin) | 600 | Eu2As2O8 | 12.089 | 8 | −181.11244 | 0.037 | 0.0014 |
| VASP | r2scan+rvv10 (spin) | 600 | Eu2As2O8 | 12.089 | 36 | −181.11246 | −0.032 | 0.0011 |
| VASP | r2scan+rvv10 (spin) | 500 | Eu2As2O8 | 12.089 | 14 | −181.10155 |  | 0.0090 |
| VASP | r2scan+rvv10 (spin) | 500 | Eu2As2O8 | 12.089 | 14 | −181.10125 |  | 0.0091 |
| VASP | r2scan+rvv10 (spin) | 500 | Eu4As4O16 | 12.089 | 20 | −362.19256 |  | 0.0224 |
| VASP | r2scan+rvv10 (spin) | 500 | Eu2As2O8 | 12.089 | 16 | −181.10301 |  | 0.0089 |
| VASP | r2scan+rvv10 (spin) | 600 | Eu2As2O8 | 12.089 | 26 | −181.11252 | −0.092 | 0.0041 |
| VASP | r2scan+rvv10 | 600 | O1H2 | 650.000 | 1 | −15.06426 | −0.002 | 0.0012 |
| VASP | r2scan+rvv10 | 600 | O1H2 | 650.000 | 1 | −15.06427 | −0.002 | 0.0012 |
| VASP | r2scan+rvv10 (spin) | 500 | H24O12 | 7.553 | 6 | −189.25167 |  | 0.1471 |
| VASP | r2scan+rvv10 | 600 | H24O12 | 7.623 | 6 | −189.36414 | 0.038 | 0.0126 |
| VASP | r2scan+rvv10 | 600 | H24O12 | 7.623 | 16 | −189.36394 | −0.233 | 0.0126 |
| VASP | r2scan+rvv10 (spin) | 500 | H24O12 | 7.799 | 6 | −189.14530 |  | 0.1302 |
| VASP | r2scan+rvv10 | 600 | H24O12 | 7.701 | 6 | −189.29031 | 0.011 | 0.0062 |
| VASP | r2scan+rvv10 | 600 | H24O12 | 7.701 | 18 | −189.29003 | −0.193 | 0.0065 |
| VASP | r2scan+rvv10 (spin) | 500 | H8O4 | 6.227 | 12 | −63.04217 |  | 0.1829 |
| VASP | r2scan+rvv10 | 600 | H8O4 | 6.065 | 12 | −63.09342 | 0.128 | 0.0228 |
| VASP | r2scan+rvv10 | 600 | H8O4 | 6.065 | 40 | −63.09322 | −0.156 | 0.0229 |
| VASP | r2scan+rvv10 (spin) | 500 | H5As3O10 | 10.502 | 16 | −138.96517 |  | 0.1201 |
| VASP | r2scan+rvv10 | 600 | H5As3O10 | 9.903 | 13 | −139.04401 | 0.015 | 0.0209 |
| VASP | r2scan+rvv10 | 600 | H5As3O10 | 9.903 | 71 | −139.04471 | −0.060 | 0.0215 |
